# Adsorption in HSE06 for F2-2: Zn3Ga8Co

Its self-consistent runs, the preliminary ones and those for corrections included. Energies and band edges depend on the cutoff and k-points, and different programs and functionals share no zero. A gap that is reported also takes in k-points off these meshes
| Program | Functional | Cutoff (eV) | Cell | Å³/atom | k-points | Energy (eV) | Band edges on its mesh (eV) | Pressure (GPa) | Largest force (eV/Å) |
| --- | --- | --- | --- | --- | --- | --- | --- | --- | --- |
| Our DFT code | r2scan+rvv10 | 500 | Co2Zn6Ga16 | 16.311 | 18 | −90835.37858 |  | −0.127 | 0.0658 |
| Our DFT code | r2scan+rvv10 | 500 | Co2Zn6Ga16 | 16.287 | 56 | −90835.39128 |  | −0.002 | 0.0023 |
| Our DFT code | r2scan+rvv10 | 500 | Co2Zn6Ga16 | 16.287 | 127 | −90835.39711 |  | 0.003 | 0.0376 |
| Our DFT code | r2scan+rvv10 | 500 | Zn6Ga16Co2 | 34.380 | 20 | −90831.25674 |  | −0.275 | 0.2406 |
| Our DFT code | r2scan+rvv10 | 500 | Zn6Ga16Co2 | 34.380 | 20 | −90831.29965 |  | −0.161 | 0.3587 |
| Our DFT code | r2scan+rvv10 | 500 | Zn6Ga16Co2C1O1 | 31.735 | 7 | −91649.63909 |  | 0.413 | 0.3729 |
| Our DFT code | r2scan+rvv10 | 500 | Zn6Ga16Co2 | 34.380 | 7 | −90831.26507 |  | −0.143 | 0.4216 |
| Our DFT code | r2scan+rvv10 | 500 | Zn6Ga16Co2C1O1 | 31.735 | 7 | −91649.40905 |  | −0.400 | 0.3834 |
| Our DFT code | r2scan+rvv10 | 500 | Zn6Ga16Co2 | 34.380 | 7 | −90831.24627 |  | −0.263 | 0.2720 |
| Our DFT code | r2scan+rvv10 | 500 | Zn6Ga16Co2C1O1 | 31.735 | 7 | −91649.40924 |  | −0.356 | 0.3182 |
| Our DFT code | r2scan+rvv10 | 500 | Zn6Ga16Co2C1O1 | 31.735 | 7 | −91649.38234 |  | −0.183 | 0.4520 |
| Our DFT code | r2scan+rvv10 | 500 | Zn6Ga16Co2C1O1 | 31.735 | 7 | −91649.41032 |  | −0.418 | 0.3248 |
| Our DFT code | r2scan+rvv10 | 500 | Zn6Ga16Co2C1O1 | 31.735 | 7 | −91649.28993 |  | −0.211 | 0.3792 |
| Our DFT code | r2scan+rvv10 | 500 | Zn6Ga16Co2C1O1 | 31.735 | 11 | −91649.78216 |  | 0.404 | 0.3731 |
| Our DFT code | r2scan+rvv10 | 500 | Zn6Ga16Co2 | 34.380 | 11 | −90831.33108 |  | −0.160 | 0.3268 |
| Our DFT code | r2scan+rvv10 | 500 | Zn6Ga16Co2C1O1 | 31.735 | 11 | −91649.51102 |  | −0.313 | 0.3220 |
| Our DFT code | r2scan+rvv10 | 500 | Zn6Ga16Co2 | 34.380 | 11 | −90831.30801 |  | −0.276 | 0.2765 |
| Our DFT code | r2scan+rvv10 | 500 | Zn6Ga16Co2C1O1 | 31.735 | 25 | −91649.77437 |  | 0.421 | 0.3403 |
| Our DFT code | r2scan+rvv10 | 500 | Zn6Ga16Co2 | 34.380 | 25 | −90831.31207 |  | −0.160 | 0.3428 |
| Our DFT code | r2scan+rvv10 | 500 | Zn6Ga16Co2 | 34.380 | 11 | −90831.33199 |  | −0.127 | 0.3445 |
| Our DFT code | r2scan+rvv10 | 500 | O1C1 | 975.000 | 1 | −817.71846 | −9.3263 −1.5222 | 0.000 | 0.0030 |
| Our DFT code | hse06+d4 | 420 | Zn6Ga16Co2 | 34.380 | 7 | −90703.03775 |  |  | 0.4114 |
| Our DFT code | hse06+d4 | 420 | Zn6Ga16Co2C1O1 | 31.735 | 7 | −91520.09849 |  |  | 0.8231 |
| Our DFT code | r2scan+rvv10 | 500 | Zn6Ga16Co2C1O1 | 31.735 | 7 | −91649.68923 |  |  | 0.3445 |
| Our DFT code | r2scan+rvv10 | 500 | Zn6Ga16Co2C1O1 | 31.735 | 25 | −91649.77437 |  |  | 0.3403 |
| Our DFT code | r2scan+rvv10 | 500 | Zn6Ga16Co2 | 34.380 | 7 | −90831.26507 |  |  | 0.4216 |
| Our DFT code | r2scan+rvv10 | 500 | Zn6Ga16Co2 | 34.380 | 25 | −90831.31207 |  |  | 0.3428 |
| Our DFT code | hse06+d4 | 420 | O1C1 | 975.000 | 1 | −816.33502 | −10.2184 −1.0442 |  | 0.5041 |
